# A search for the first reaction for F2-1: ZrTa2In3F23

Its self-consistent runs, the preliminary ones and those for corrections included. Energies and band edges depend on the cutoff and k-points, and different programs and functionals share no zero
| Program | Functional | Cutoff (eV) | Cell | Å³/atom | k-points | Energy (eV) | Pressure (GPa) | Largest force (eV/Å) |
| --- | --- | --- | --- | --- | --- | --- | --- | --- |
| VASP | r2scan+rvv10 (spin) | 500 | In2F6 | 14.579 | 10 | −83.92895 |  | 0.0015 |
| VASP | r2scan+rvv10 | 600 | In2F6 | 13.988 | 6 | −83.92768 | −0.012 | 0.0068 |
| VASP | r2scan+rvv10 | 600 | In2F6 | 13.988 | 28 | −83.92786 | −0.014 | 0.0053 |
| VASP | r2scan+rvv10 (spin) | 500 | Ta4F20 | 15.264 | 8 | −342.43055 |  | 0.1129 |
| VASP | r2scan+rvv10 | 600 | Ta4F20 | 13.170 | 6 | −342.61876 | 0.038 | 0.0052 |
| VASP | r2scan+rvv10 | 600 | Ta4F20 | 13.170 | 24 | −342.61933 | 0.047 | 0.0048 |
| VASP | r2scan+rvv10 (spin) | 500 | Zr6In2F30 | 12.438 | 6 | −420.26617 |  | 0.0765 |
| VASP | r2scan+rvv10 | 600 | Zr6In2F30 | 12.275 | 4 | −420.28936 | −0.034 | 0.0046 |
| VASP | r2scan+rvv10 | 600 | Zr6In2F30 | 12.275 | 12 | −420.28766 | −0.033 | 0.0045 |
| VASP | r2scan+rvv10 (spin) | 500 | In4F12 | 11.541 | 10 | −167.97081 |  | 0.0857 |
| VASP | r2scan+rvv10 | 600 | In4F12 | 11.228 | 10 | −167.97014 | −0.034 | 0.0046 |
| VASP | r2scan+rvv10 | 600 | In4F12 | 11.228 | 30 | −167.97254 | 0.016 | 0.0064 |
| VASP | r2scan+rvv10 (spin) | 500 | O4F2 | 14.758 | 31 | −28.83843 |  | 0.2296 |
| VASP | r2scan+rvv10 | 600 | O4F2 | 12.356 | 26 | −28.93043 | −0.020 | 0.0296 |
| VASP | r2scan+rvv10 | 600 | O4F2 | 12.369 | 31 | −28.93084 | 0.003 | 0.0217 |
| VASP | r2scan+rvv10 | 600 | O4F2 | 12.369 | 158 | −28.93088 | −0.055 | 0.0207 |
| VASP | r2scan+rvv10 (spin) | 500 | F6O2Ta2 | 13.352 | 14 | −164.20638 |  | 0.0975 |
| VASP | r2scan+rvv10 | 600 | F6O2Ta2 | 12.807 | 8 | −164.21545 | 0.048 | 0.0068 |
| VASP | r2scan+rvv10 | 600 | F6O2Ta2 | 12.807 | 36 | −164.21922 | −0.046 | 0.0040 |
